# A search for the whole electrode reaction for F1-1: CsRbTlCoCl6

Its self-consistent runs, the preliminary ones and those for corrections included. Energies and band edges depend on the cutoff and k-points, and different programs and functionals share no zero
| Program | Functional | Cutoff (eV) | Cell | Å³/atom | k-points | Energy (eV) | Pressure (GPa) | Largest force (eV/Å) |
| --- | --- | --- | --- | --- | --- | --- | --- | --- |
| VASP | r2scan+rvv10 (spin) | 500 | Cs2Co2Cl6 | 27.299 | 6 | −131.00499 |  | 0.0088 |
| VASP | r2scan+rvv10 (spin) | 600 | Cs2Co2Cl6 | 26.248 | 6 | −131.12351 | 0.001 | 0.0036 |
| VASP | r2scan+rvv10 (spin) | 600 | Cs2Co2Cl6 | 26.248 | 28 | −131.12509 | −0.006 | 0.0037 |
| VASP | r2scan+rvv10 | 500 | Cs2Co2Cl6 | 26.248 | 12 | −128.09952 |  | 0.8186 |
| VASP | r2scan+rvv10 (spin) | 500 | Cs2Co2Cl6 | 26.248 | 12 | −131.03766 |  | 0.0003 |
| VASP | r2scan+rvv10 (spin) | 500 | Cs2Co2Cl6 | 26.248 | 12 | −130.34069 |  | 0.1349 |
| VASP | r2scan+rvv10 (spin) | 500 | Cs4Co4Cl12 | 26.248 | 12 | −261.13979 |  | 0.5335 |
| VASP | r2scan+rvv10 (spin) | 500 | Cs4Co4Cl12 | 26.248 | 15 | −262.08347 |  | 0.0437 |
| VASP | r2scan+rvv10 (spin) | 600 | Cs2Co2Cl6 | 26.248 | 15 | −131.12498 | −0.008 | 0.0041 |
| VASP | r2scan+rvv10 (spin) | 500 | Tl6Co2Cl10 | 28.305 | 5 | −421.84777 |  | 0.0484 |
| VASP | r2scan+rvv10 (spin) | 600 | Tl6Co2Cl10 | 27.155 | 4 | −422.01578 | 0.022 | 0.0009 |
| VASP | r2scan+rvv10 | 500 | Tl6Co2Cl10 | 27.155 | 5 | −416.55036 |  | 0.4251 |
| VASP | r2scan+rvv10 (spin) | 500 | Tl6Co2Cl10 | 27.155 | 5 | −421.90952 |  | 0.0041 |
| VASP | r2scan+rvv10 (spin) | 500 | Tl6Co2Cl10 | 27.155 | 5 | −421.91432 |  | 0.0065 |
| VASP | r2scan+rvv10 (spin) | 500 | Tl12Co4Cl20 | 27.155 | 4 | −843.81874 |  | 0.0074 |
| VASP | r2scan+rvv10 (spin) | 600 | Tl6Co2Cl10 | 27.155 | 12 | −422.01319 | 0.031 | 0.0054 |
| VASP | r2scan+rvv10 (spin) | 500 | Co4Tl4Cl12 | 23.994 | 6 | −357.55015 |  | 0.0612 |
| VASP | r2scan+rvv10 (spin) | 600 | Co4Tl4Cl12 | 23.208 | 5 | −357.78497 | 0.026 | 0.0162 |
| VASP | r2scan+rvv10 | 500 | Co4Tl4Cl12 | 23.208 | 6 | −350.97587 |  | 0.8229 |
| VASP | r2scan+rvv10 (spin) | 500 | Co4Tl4Cl12 | 23.208 | 6 | −357.61361 |  | 0.0482 |
| VASP | r2scan+rvv10 (spin) | 500 | Co4Tl4Cl12 | 23.208 | 6 | −357.61397 |  | 0.0407 |
| VASP | r2scan+rvv10 (spin) | 500 | Co4Tl4Cl12 | 23.208 | 6 | −357.61922 |  | 0.0482 |
| VASP | r2scan+rvv10 (spin) | 600 | Co4Tl4Cl12 | 23.208 | 16 | −357.79290 | 0.034 | 0.0139 |
| VASP | r2scan+rvv10 (spin) | 500 | Cs6Tl4Cl18 | 31.755 | 3 | −516.71070 |  | 0.0615 |
| VASP | r2scan+rvv10 | 600 | Cs6Tl4Cl18 | 30.351 | 2 | −516.83233 | −0.008 | 0.0111 |
| VASP | r2scan+rvv10 | 600 | Cs6Tl4Cl18 | 30.351 | 8 | −516.84186 | 0.039 | 0.0120 |
| VASP | r2scan+rvv10 (spin) | 500 | Rb12Tl4Cl24 | 31.671 | 4 | −610.80005 |  | 0.0464 |
| VASP | r2scan+rvv10 | 600 | Rb12Tl4Cl24 | 30.689 | 3 | −610.92140 | 0.014 | 0.0096 |
| VASP | r2scan+rvv10 | 600 | Rb12Tl4Cl24 | 30.689 | 10 | −610.92595 | 0.064 | 0.0086 |
| VASP | r2scan+rvv10 (spin) | 500 | Li1Cl1 | 16.998 | 10 | −14.03082 |  | 0.0000 |
| VASP | r2scan+rvv10 | 600 | Li1Cl1 | 16.451 | 10 | −14.03993 | −0.006 | 0.0000 |
| VASP | r2scan+rvv10 | 600 | Li1Cl1 | 16.451 | 35 | −14.04104 | 0.012 | 0.0000 |
| VASP | r2scan+rvv10 (spin) | 500 | Li26Tl6 | 18.381 | 3 | −428.03733 |  | 0.1076 |
| VASP | r2scan+rvv10 | 600 | Li26Tl6 | 18.016 | 3 | −428.42109 | 0.024 | 0.0071 |
| VASP | r2scan+rvv10 | 600 | Li26Tl6 | 18.016 | 10 | −428.09430 | −0.121 | 0.0305 |
| VASP | r2scan+rvv10 (spin) | 500 | Cs4Li8Cl12 | 26.116 | 5 | −258.73654 |  | 0.0319 |
| VASP | r2scan+rvv10 | 600 | Cs4Li8Cl12 | 25.252 | 5 | −258.84264 | −0.019 | 0.0079 |
| VASP | r2scan+rvv10 | 600 | Cs4Li8Cl12 | 25.252 | 12 | −258.84341 | −0.018 | 0.0076 |
| VASP | r2scan+rvv10 (spin) | 500 | Rb2Li2Cl4 | 26.829 | 10 | −80.35266 |  | 0.0052 |
| VASP | r2scan+rvv10 | 600 | Rb2Li2Cl4 | 26.085 | 10 | −80.37806 | 0.016 | 0.0108 |
| VASP | r2scan+rvv10 | 600 | Rb2Li2Cl4 | 26.085 | 28 | −80.37831 | 0.033 | 0.0283 |
| VASP | r2scan+rvv10 (spin) | 500 | Co1 | 11.031 | 29 | −13.90649 |  | 0.0000 |
| VASP | r2scan+rvv10 (spin) | 600 | Co1 | 10.802 | 72 | −13.93967 | 0.095 | 0.0000 |
| VASP | r2scan+rvv10 | 500 | Co1 | 10.802 | 145 | −13.08435 |  | 0.0000 |
| VASP | r2scan+rvv10 (spin) | 500 | Co1 | 10.802 | 145 | −13.90750 |  | 0.0000 |
| VASP | r2scan+rvv10 (spin) | 500 | Co2 | 10.802 | 85 | −26.53914 |  | 0.0000 |
| VASP | r2scan+rvv10 (spin) | 500 | Co2 | 10.802 | 333 | −27.11464 |  | 0.0000 |
| VASP | r2scan+rvv10 (spin) | 500 | Co4 | 10.802 | 45 | −54.14052 |  | 0.0000 |
| VASP | r2scan+rvv10 (spin) | 500 | Co4 | 10.802 | 115 | −54.27641 |  | 1.3385 |
| VASP | r2scan+rvv10 (spin) | 600 | Co1 | 10.802 | 328 | −13.94200 | 0.957 | 0.0000 |
| VASP | r2scan+rvv10 (spin) | 500 | Li3Tl1 | 18.099 | 8 | −65.79491 |  | 0.0000 |
| VASP | r2scan+rvv10 (spin) | 600 | Li3Tl1 | 18.146 | 10 | −65.77781 | −0.000 | 0.0000 |
| VASP | r2scan+rvv10 (spin) | 600 | Li3Tl1 | 18.147 | 10 | −65.77781 | −0.007 | 0.0000 |
| VASP | r2scan+rvv10 | 600 | Li3Tl1 | 18.146 | 72 | −65.81104 | −0.150 | 0.0000 |
| VASP | r2scan+rvv10 (spin) | 500 | Cs3Li2Cl5 | 29.468 | 11 | −137.96952 |  | 0.0255 |
| VASP | r2scan+rvv10 | 600 | Cs3Li2Cl5 | 28.452 | 7 | −138.00820 | 0.025 | 0.0117 |
| VASP | r2scan+rvv10 | 600 | Cs3Li2Cl5 | 28.452 | 31 | −138.00931 | 0.048 | 0.0096 |
